# A search for hops corrected by DFT for S2: Mg2SbP3O12

Its self-consistent runs
| Program | Functional | Cutoff (eV) | Cell | Å³/atom | k-points | Energy (eV) | Pressure (GPa) | Largest force (eV/Å) |
| --- | --- | --- | --- | --- | --- | --- | --- | --- |
| VASP | r2scan+rvv10 (charge -2) | 600 | Mg7Sb4P12O48 | 13.608 | 1 | −674.76057 | 2.501 | 1.7131 |
| VASP | r2scan+rvv10 (charge -2) | 600 | Mg7Sb4P12O48 | 13.608 | 1 | −674.92299 | 2.478 | 1.5502 |
| VASP | r2scan+rvv10 (charge -2) | 600 | Mg7Sb4P12O48 | 13.608 | 1 | −675.01035 | 2.541 | 0.3676 |
| VASP | r2scan+rvv10 (charge -2) | 600 | Mg7Sb4P12O48 | 13.608 | 1 | −674.76089 | 2.707 | 1.6714 |
| VASP | r2scan+rvv10 (charge -2) | 600 | Mg7Sb4P12O48 | 13.608 | 1 | −674.92871 | 2.706 | 1.3156 |
| VASP | r2scan+rvv10 (charge -2) | 600 | Mg7Sb4P12O48 | 13.608 | 1 | −675.00089 | 2.746 | 0.3006 |
| VASP | r2scan+rvv10 (charge -2) | 600 | Mg7Sb4P12O48 | 13.608 | 1 | −674.73850 | 2.776 | 1.7098 |
| VASP | r2scan+rvv10 (charge -2) | 600 | Mg7Sb4P12O48 | 13.608 | 1 | −674.90863 | 2.738 | 1.3252 |
| VASP | r2scan+rvv10 (charge -2) | 600 | Mg7Sb4P12O48 | 13.608 | 1 | −674.98181 | 2.787 | 0.2764 |
| VASP | r2scan+rvv10 (charge -2) | 600 | Mg7Sb4P12O48 | 13.608 | 1 | −674.71854 | 2.580 | 1.6963 |
| VASP | r2scan+rvv10 (charge -2) | 600 | Mg7Sb4P12O48 | 13.608 | 1 | −674.89044 | 2.587 | 1.5241 |
| VASP | r2scan+rvv10 (charge -2) | 600 | Mg7Sb4P12O48 | 13.608 | 1 | −674.97023 | 2.635 | 0.3246 |
| VASP | r2scan+rvv10 (charge -2) | 600 | Mg7Sb4P12O48 | 13.608 | 1 | −673.84839 | 1.814 | 1.1040 |
| VASP | r2scan+rvv10 (charge -2) | 600 | Mg7Sb4P12O48 | 13.608 | 1 | −673.98193 | 1.912 | 0.7371 |
| VASP | r2scan+rvv10 (charge -2) | 600 | Mg7Sb4P12O48 | 13.608 | 1 | −674.01829 | 1.971 | 0.1195 |
| VASP | r2scan+rvv10 (charge -2) | 600 | Mg7Sb4P12O48 | 13.608 | 1 | −674.03197 | 2.055 | 0.2716 |
| VASP | r2scan+rvv10 (charge -2) | 600 | Mg7Sb4P12O48 | 13.608 | 1 | −673.88577 | 1.715 | 1.1398 |
| VASP | r2scan+rvv10 (charge -2) | 600 | Mg7Sb4P12O48 | 13.608 | 1 | −674.01155 | 1.802 | 0.7110 |
| VASP | r2scan+rvv10 (charge -2) | 600 | Mg7Sb4P12O48 | 13.608 | 1 | −674.05284 | 1.921 | 0.1496 |
| VASP | r2scan+rvv10 (charge -2) | 600 | Mg7Sb4P12O48 | 13.608 | 1 | −674.06617 | 1.828 | 0.2049 |
| VASP | r2scan+rvv10 (charge -2) | 600 | Mg7Sb4P12O48 | 13.608 | 1 | −673.73495 | 2.283 | 1.1856 |
| VASP | r2scan+rvv10 (charge -2) | 600 | Mg7Sb4P12O48 | 13.608 | 1 | −673.83828 | 2.064 | 0.9408 |
| VASP | r2scan+rvv10 (charge -2) | 600 | Mg7Sb4P12O48 | 13.608 | 1 | −673.88831 | 2.260 | 0.1925 |
| VASP | r2scan+rvv10 (charge -2) | 600 | Mg7Sb4P12O48 | 13.608 | 1 | −673.90049 | 2.400 | 0.2880 |
| VASP | r2scan+rvv10 (charge -2) | 600 | Mg7Sb4P12O48 | 13.608 | 1 | −673.79132 | 2.236 | 1.1576 |
| VASP | r2scan+rvv10 (charge -2) | 600 | Mg7Sb4P12O48 | 13.608 | 1 | −673.90385 | 2.200 | 0.9396 |
| VASP | r2scan+rvv10 (charge -2) | 600 | Mg7Sb4P12O48 | 13.608 | 1 | −673.94290 | 2.258 | 0.1469 |
| VASP | r2scan+rvv10 (charge -2) | 600 | Mg7Sb4P12O48 | 13.608 | 1 | −673.95396 | 2.128 | 0.2166 |
